# A pull to the peak of the stress for S10: In3Ag3N4O16

Its self-consistent runs, the preliminary ones and those for corrections included. Energies and band edges depend on the cutoff and k-points, and different programs and functionals share no zero. A gap that is reported also takes in k-points off these meshes
| Program | Functional | Cutoff (eV) | Cell | Å³/atom | k-points | Energy (eV) | Band edges on its mesh (eV) | Pressure (GPa) | Largest force (eV/Å) |
| --- | --- | --- | --- | --- | --- | --- | --- | --- | --- |
| Our DFT code | r2scan+rvv10 | 500 | Ag3In3N4O16 | 12.323 | 18 | −50243.33864 | 6.4616 8.3251 | −0.001 | 0.0060 |
| Our DFT code | r2scan+rvv10 | 500 | Ag3In3N4O16 | 12.323 | 67 | −50243.33861 | 6.4602 8.3251 | −0.001 | 0.0060 |
| Our DFT code | r2scan+rvv10 | 500 | Ag3In3N4O16 | 12.377 | 30 | −50243.32828 | 6.4106 8.2318 | −0.494 | 0.0006 |
| Our DFT code | r2scan+rvv10 | 500 | Ag3In3N4O16 | 12.501 | 30 | −50243.31361 | 6.2681 8.0625 | −1.164 | 0.0012 |
| Our DFT code | r2scan+rvv10 | 500 | Ag3In3N4O16 | 12.501 | 30 | −50243.31927 | 6.2703 8.0717 | −0.950 | 0.0016 |
| Our DFT code | r2scan+rvv10 | 500 | Ag3In3N4O16 | 12.376 | 30 | −50243.32603 | 6.3897 8.2196 | −0.530 | 0.0023 |
| Our DFT code | r2scan+rvv10 | 500 | Ag3In3N4O16 | 12.376 | 30 | −50243.32674 | 6.4164 8.2355 | −0.483 | 0.0020 |
| Our DFT code | r2scan+rvv10 | 500 | Ag3In3N4O16 | 12.376 | 30 | −50243.32371 | 6.3918 8.2275 | −0.599 | 0.0021 |
| Our DFT code | r2scan+rvv10 | 500 | Ag3In3N4O16 | 12.338 | 30 | −50243.32911 | 6.4538 8.2821 | −0.313 | 0.0022 |
| Our DFT code | r2scan+rvv10 | 500 | Ag3In3N4O16 | 12.371 | 30 | −50243.18746 | 6.4218 8.1611 | −1.139 | 0.0020 |
| Our DFT code | r2scan+rvv10 | 500 | Ag3In3N4O16 | 12.401 | 30 | −50243.18811 | 6.3860 8.1184 | −1.279 | 0.0007 |
| Our DFT code | r2scan+rvv10 | 500 | Ag3In3N4O16 | 12.463 | 30 | −50242.77602 | 6.3047 7.9544 | −2.051 | 0.0013 |
| Our DFT code | r2scan+rvv10 | 500 | Ag3In3N4O16 | 12.488 | 30 | −50242.77833 | 6.2700 7.9189 | −2.209 | 0.0065 |
| Our DFT code | r2scan+rvv10 | 500 | Ag3In3N4O16 | 12.546 | 30 | −50242.38015 | 6.2674 7.9933 | −0.168 | 0.0099 |
| Our DFT code | r2scan+rvv10 | 500 | Ag3In3N4O16 | 12.550 | 30 | −50242.42441 | 6.2416 7.9621 | −0.380 | 0.0073 |
| Our DFT code | r2scan+rvv10 | 500 | Ag3In3N4O16 | 12.679 | 30 | −50242.43176 | 6.0826 7.8180 | −0.804 | 0.0049 |
| Our DFT code | r2scan+rvv10 | 500 | Ag3In3N4O16 | 12.680 | 30 | −50242.43264 | 6.0943 7.8218 | −0.716 | 0.0059 |
| Our DFT code | r2scan+rvv10 | 500 | Ag3In3N4O16 | 12.676 | 30 | −50242.43279 | 6.0944 7.8240 | −0.716 | 0.0117 |
| Our DFT code | r2scan+rvv10 | 500 | Ag3In3N4O16 | 12.679 | 30 | −50242.43279 | 6.0908 7.8205 | −0.740 | 0.0029 |
| Our DFT code | r2scan+rvv10 | 500 | Ag3In3N4O16 | 12.448 | 30 | −50243.00890 | 6.3231 8.0049 | −1.858 | 0.0026 |
| Our DFT code | r2scan+rvv10 | 500 | Ag3In3N4O16 | 12.444 | 30 | −50243.00895 | 6.3300 8.0109 | −1.835 | 0.0105 |
| Our DFT code | r2scan+rvv10 | 500 | Ag3In3N4O16 | 12.520 | 30 | −50242.52735 | 6.2395 7.8894 | −2.041 | 0.0072 |
| Our DFT code | r2scan+rvv10 | 500 | Ag3In3N4O16 | 12.525 | 30 | −50242.53086 | 6.2356 7.8801 | −2.072 | 0.0057 |
| Our DFT code | r2scan+rvv10 | 500 | Ag3In3N4O16 | 12.466 | 30 | −50242.89865 | 6.2958 7.9604 | −2.060 | 0.0074 |
| Our DFT code | r2scan+rvv10 | 500 | Ag3In3N4O16 | 12.507 | 30 | −50242.65298 | 6.2426 7.8893 | −2.261 | 0.0028 |
